# A search for the first decomposition for F1-1: AlAg10B5Se6S8

Its self-consistent runs, the preliminary ones and those for corrections included. Energies and band edges depend on the cutoff and k-points, and different programs and functionals share no zero
| Program | Functional | Cutoff (eV) | Cell | Å³/atom | k-points | Energy (eV) | Pressure (GPa) | Largest force (eV/Å) |
| --- | --- | --- | --- | --- | --- | --- | --- | --- |
| VASP | r2scan+rvv10 (spin) | 500 | Ag8Se4 | 20.184 | 10 | −208.00235 |  | 0.0681 |
| VASP | r2scan+rvv10 | 600 | Ag8Se4 | 19.681 | 12 | −208.23296 | 0.037 | 0.0096 |
| VASP | r2scan+rvv10 (spin) | 500 | Ag8Se4 | 19.681 | 24 | −208.08990 |  | 0.0085 |
| VASP | r2scan+rvv10 | 500 | Ag8Se4 | 19.681 | 24 | −208.08989 |  | 0.0120 |
| VASP | r2scan+rvv10 | 600 | Ag8Se4 | 19.681 | 48 | −208.24038 | 0.020 | 0.0089 |
| VASP | r2scan+rvv10 (spin) | 500 | B16S24 | 23.506 | 5 | −323.49082 |  | 0.0999 |
| VASP | r2scan+rvv10 | 600 | B16S24 | 19.635 | 4 | −324.35520 | 0.008 | 0.0024 |
| VASP | r2scan+rvv10 | 600 | B16S24 | 19.640 | 4 | −324.35700 | 0.004 | 0.0013 |
| VASP | r2scan+rvv10 | 600 | B16S24 | 19.640 | 12 | −324.35863 | 0.064 | 0.0032 |
| VASP | r2scan+rvv10 (spin) | 500 | Al2Ag2S4 | 21.269 | 8 | −89.36711 |  | 0.0320 |
| VASP | r2scan+rvv10 | 600 | Al2Ag2S4 | 20.979 | 5 | −89.34473 | −0.000 | 0.0049 |
| VASP | r2scan+rvv10 | 600 | Al2Ag2S4 | 20.979 | 20 | −89.42156 | −0.012 | 0.0684 |
| VASP | r2scan+rvv10 (spin) | 500 | Al2Ag2Se4 | 24.587 | 6 | −113.18006 |  | 0.0151 |
| VASP | r2scan+rvv10 | 600 | Al2Ag2Se4 | 24.345 | 5 | −113.10797 | −0.010 | 0.0080 |
| VASP | r2scan+rvv10 | 600 | Al2Ag2Se4 | 24.345 | 18 | −113.23320 | −0.107 | 0.0951 |
| VASP | r2scan+rvv10 (spin) | 500 | B6S6 | 14.731 | 13 | −96.71767 |  | 0.1510 |
| VASP | r2scan+rvv10 | 600 | B6S6 | 14.139 | 9 | −96.72981 | 0.047 | 0.0181 |
| VASP | r2scan+rvv10 | 600 | B6S6 | 14.139 | 36 | −96.77684 | 0.064 | 0.0372 |
| VASP | r2scan+rvv10 (spin) | 500 | B16S24 | 25.291 | 4 | −323.02641 |  | 0.0743 |
| VASP | r2scan+rvv10 | 600 | B16S24 | 19.626 | 4 | −324.35446 | −0.002 | 0.0206 |
| VASP | r2scan+rvv10 | 600 | B16S24 | 19.644 | 4 | −324.35687 | 0.009 | 0.0030 |
| VASP | r2scan+rvv10 | 600 | B16S24 | 19.644 | 12 | −324.35852 | 0.065 | 0.0037 |
| VASP | r2scan+rvv10 (spin) | 500 | Ag2Al2S1Se3 | 23.695 | 10 | −107.20620 |  | 0.0431 |
| VASP | r2scan+rvv10 | 600 | Ag2Al2S1Se3 | 23.253 | 7 | −107.15709 | 0.015 | 0.0147 |
| VASP | r2scan+rvv10 | 600 | Ag2Al2S1Se3 | 23.253 | 37 | −107.26538 | −0.083 | 0.0789 |
